# Phonons of Tl2Sn2S5 in DFT: GdTlSnS4

Calculated with VASP (r²SCAN+rVV10) and phonopy.

## The displacements

| Run | Atom | Displacement (Å) | Energy above the undisplaced cell (meV) | Restoring force over displacement (eV/Å²) | Electronic steps |
| --- | --- | --- | --- | --- | --- |
| 1 | Tl 1 | 0.0113 0.0000 0.0165 | 0.26 | 1.796 | 14 |
| 2 | Tl 1 | 0.0165 −0.0114 −0.0000 | 0.13 | 1.573 | 16 |
| 3 | Tl 1 | 0.0165 0.0114 −0.0000 | −0.15 | 1.145 | 13 |
| 4 | Sn 17 | 0.0113 0.0000 0.0165 | 1.67 | 11.688 | 17 |
| 5 | Sn 17 | 0.0165 −0.0114 −0.0000 | 2.00 | 12.356 | 12 |
| 6 | Sn 17 | 0.0165 0.0114 −0.0000 | 1.65 | 13.053 | 15 |
| 7 | S 33 | 0.0165 −0.0114 −0.0000 | 1.38 | 3.504 | 14 |
| 8 | S 33 | 0.0113 0.0000 0.0165 | 1.82 | 9.086 | 16 |
| 9 | S 41 | 0.0113 0.0000 0.0165 | −0.58 | 4.386 | 13 |
| 10 | S 41 | 0.0165 −0.0114 −0.0000 | 0.52 | 7.926 | 16 |
| 11 | S 41 | 0.0165 0.0114 −0.0000 | −1.13 | 4.316 | 15 |
| 12 | S 57 | 0.0113 0.0000 0.0165 | −0.24 | 5.804 | 13 |
| 13 | S 57 | 0.0165 −0.0114 −0.0000 | 1.64 | 6.988 | 13 |
| 14 | S 57 | 0.0165 0.0114 −0.0000 | 0.63 | 9.887 | 14 |
| 15 | Tl 1 | −0.0113 −0.0000 −0.0165 | 0.50 | 1.972 | 13 |
| 16 | Tl 1 | −0.0165 0.0114 0.0000 | 0.57 | 1.899 | 17 |
| 17 | Tl 1 | −0.0165 −0.0114 0.0000 | 0.64 | 1.386 | 13 |
| 18 | Sn 17 | −0.0113 −0.0000 −0.0165 | 2.97 | 11.487 | 14 |
| 19 | Sn 17 | −0.0165 0.0114 0.0000 | 2.94 | 12.277 | 15 |
| 20 | Sn 17 | −0.0165 −0.0114 0.0000 | 3.67 | 13.582 | 16 |
| 21 | S 33 | −0.0165 0.0114 0.0000 | 0.03 | 3.496 | 13 |
| 22 | S 41 | −0.0113 −0.0000 −0.0165 | 2.33 | 4.304 | 16 |
| 23 | S 41 | −0.0165 0.0114 0.0000 | 2.69 | 8.114 | 15 |
| 24 | S 41 | −0.0165 −0.0114 0.0000 | 2.85 | 4.263 | 15 |
| 25 | S 57 | −0.0113 −0.0000 −0.0165 | 2.60 | 5.941 | 12 |
| 26 | S 57 | −0.0165 0.0114 0.0000 | 1.16 | 6.998 | 13 |
| 27 | S 57 | −0.0165 −0.0114 0.0000 | 3.51 | 10.767 | 13 |
| 28 | S 33 | −0.0113 −0.0000 −0.0165 | 1.82 | 9.091 | 16 |

## The run that the report quotes

```
DAV:  10    -0.158011750768E+04   -0.27118E-04   -0.94345E-06   776   0.354E-02    0.717E-03
DAV:  11    -0.158011747719E+04    0.30491E-04   -0.35752E-06   672   0.260E-02    0.688E-03
DAV:  12    -0.158011749838E+04   -0.21190E-04   -0.25148E-06   648   0.240E-02    0.252E-03
DAV:  13    -0.158011749581E+04    0.25759E-05   -0.14949E-06   624   0.158E-02    0.119E-03
DAV:  14    -0.158011748920E+04    0.66096E-05   -0.17471E-06   632   0.135E-02    0.125E-03
DAV:  15    -0.158011749263E+04   -0.34376E-05   -0.12576E-06   600   0.133E-02    0.750E-04
DAV:  16    -0.158011749216E+04    0.47366E-06   -0.96516E-07   600   0.121E-02
   1 F= -.15801175E+04 E0= -.15801175E+04  d E =-.197078E-70
```

```
  FREE ENERGIE OF THE ION-ELECTRON SYSTEM (eV)
  ---------------------------------------------------
  free  energy   TOTEN  =     -1580.11749216 eV

  energy  without entropy=    -1580.11749216  energy(sigma->0) =    -1580.11749216
 POSITION                                       TOTAL-FORCE (eV/Angst)
 -----------------------------------------------------------------------------------
      4.65321      1.33514      2.73358         0.000011      0.057642     -0.000388
     10.21282     -2.49879      2.72222         0.000194      0.057890     -0.000086
     10.21282      5.16908      2.72222        -0.000092      0.052308      0.007455
     15.77243      1.33514      2.71085        -0.000774      0.052376     -0.002041
     25.07885     -1.33514      8.17801        -0.015299     -0.098933     -0.032527
     19.51924      2.49879      8.18937        -0.000385     -0.059550     -0.000445
     19.51924     -5.16908      8.18937         0.001169     -0.056123     -0.000748
     13.95963     -1.33514      8.20073         0.000159     -0.056314     -0.000763
     14.58941     -4.90337      6.72289         0.092468      0.039981      0.024416
      9.02979     -1.06943      6.73425         0.094425      0.040042      0.024006
     20.14902     -1.06943      6.71152         0.097364      0.030322      0.023590
     14.58941      2.76450      6.72289         0.086579      0.018385      0.034209
     24.44907      2.76450      9.65586        -0.092896      0.038867     -0.024995
     18.88946      6.59844      9.66722        -0.092031      0.040393     -0.023447
     18.88946     -1.06943      9.66722        -0.091935      0.039633     -0.025070
     13.32985      2.76450      9.67858        -0.093740      0.036736     -0.024694
     15.14266      4.90337      4.18870        -0.142076     -0.051619      0.025905
     20.70227      1.06943      4.17734        -0.096387     -0.039748     -0.023402
      9.58304      1.06943      4.20006        -0.091376     -0.037254     -0.024139
     15.14266     -2.76450      4.18870        -0.092813     -0.038518     -0.024293
      5.28299     -2.76450      1.25573         0.094230     -0.038162      0.023846
     10.84260     -6.59844      1.24437         0.092827     -0.039107      0.024766
     10.84260      1.06943      1.24437         0.093592     -0.038585      0.025320
     16.40221     -2.76450      1.23301         0.092214     -0.040789      0.025187
     23.95058     -0.37417      5.00283         0.023666      0.045515      0.069537
     18.39096      3.45977      5.01419         0.038024      0.070249      0.063300
     18.39096     -4.20810      5.01419         0.037852      0.074632      0.061538
     12.83135     -0.37417      5.02556         0.035697      0.074412      0.061710
      7.59429     -0.37417      0.41888        -0.035032      0.074458     -0.062521
     13.15391     -4.20810      0.40751        -0.036194      0.074019     -0.062924
     13.15391      3.45977      0.40751        -0.037160      0.072055     -0.060692
     18.71352     -0.37417      0.39615        -0.031853      0.073795     -0.058120
     22.13777      0.37417     10.49271         0.034135     -0.074406      0.061211
     16.57816      4.20810     10.50407         0.038917     -0.073715      0.065473
     16.57816     -3.45977     10.50407         0.037101     -0.071818      0.061145
     11.01854      0.37417     10.51544         0.036504     -0.071880      0.059835
      5.78148      0.37417      5.90876        -0.033648     -0.071383     -0.062026
     11.34110     -3.45977      5.89739        -0.036230     -0.071867     -0.062050
     11.34110      4.20810      5.89739        -0.184769     -0.141927     -0.067780
     16.90071      0.37417      5.88603        -0.037879     -0.071803     -0.059842
     13.59717      5.03177      6.10653         0.287949      0.147826      0.010936
     19.17325      1.20918      6.09514         0.045066      0.029649      0.005445
      8.05402      1.20918      6.11786         0.040387      0.019100      0.010044
     13.61364     -2.62475      6.10650         0.045303      0.019855      0.010443
     25.42484     -2.62475     10.27224        -0.050305      0.034094     -0.023012
     19.86523      1.20918     10.28360        -0.042674      0.022472     -0.010027
     19.86523     -6.45869     10.28360        -0.044860      0.019722     -0.008891
     14.30562     -2.62475     10.29497        -0.047026      0.020106     -0.008804
     16.11842     -5.04312      4.80509        -0.045297     -0.023868     -0.009559
     10.55881     -1.20918      4.81645        -0.044979     -0.023187     -0.009294
     21.67804     -1.20918      4.79372        -0.050212      0.018821     -0.027678
     16.11842      2.62475      4.80509        -0.047090     -0.002311     -0.023345
      4.30722      2.62475      0.63935         0.046115     -0.021643      0.011291
      9.86683     -1.20918      0.62798         0.043789     -0.023403      0.011134
      9.86683      6.45869      0.62798         0.042462     -0.017702      0.005894
     15.42645      2.62475      0.61662         0.046685     -0.020504      0.012195
     16.16524     -6.33720      8.93459         0.016964      0.006098     -0.005601
     10.60563     -2.50326      8.94595         0.018088      0.007409     -0.005349
     21.72485     -2.50326      8.92323         0.015698      0.010572      0.004094
     16.16524      1.33067      8.93459         0.017395      0.007196     -0.003323
     22.87324      1.33067      7.44416        -0.015875      0.005755      0.005182
     17.31363      5.16461      7.45552        -0.026228      0.008614      0.001996
     17.31363     -2.50326      7.45552        -0.018964      0.006715      0.005593
     11.75401      1.33067      7.46688        -0.017767      0.000617      0.009439
     13.56682      6.33720      1.97700        -0.015852     -0.009745      0.009513
     19.12643      2.50326      1.96564        -0.018796     -0.007981      0.005760
      8.00721      2.50326      1.98836        -0.018797     -0.007433      0.004968
     13.56682     -1.33067      1.97700        -0.017056     -0.007537      0.005307
      6.85882     -1.33067      3.46743         0.015525     -0.008679     -0.004266
     12.41844     -5.16461      3.45607         0.017862     -0.008837     -0.004782
     12.41844      2.50326      3.45607         0.020541     -0.014636     -0.017814
     17.97805     -1.33067      3.44471         0.017390     -0.007365     -0.006946
 -----------------------------------------------------------------------------------
    total drift:                               -0.001040     -0.001170      0.000101
```

## Frequencies at the wave vectors that the supercell holds, in THz

(0.500, 0.500, 0.000): 0.56 0.86 0.89 1.04 1.09 1.10 1.20 1.24 1.28 1.29 1.44 1.45 1.64 1.72 1.83 1.90 1.93 1.98 2.64 2.88 2.92 3.06 3.15 3.24 3.65 3.69 3.86 4.19 4.21 4.23 4.73 4.74 5.17 5.39 6.81 7.19 7.28 7.37 7.80 8.08 8.15 8.19 8.37 8.75 9.04 9.38 9.54 9.66 9.66 10.00 10.02 10.10 10.38 10.52

(0.000, 0.500, 0.500): 0.81 0.82 0.91 0.95 1.07 1.08 1.13 1.15 1.20 1.36 1.39 1.60 1.66 1.68 1.76 2.02 2.11 2.19 2.50 2.70 2.79 2.82 3.16 3.27 3.47 3.72 4.00 4.14 4.28 4.58 4.70 4.75 4.98 5.07 6.25 6.46 7.07 7.29 7.86 8.03 8.13 8.31 8.50 8.94 9.35 9.36 9.49 9.69 9.75 9.87 10.06 10.14 10.37 10.51

Further known sources of error: the phonons' missing dipole–dipole term; the mesh of k-points or wave vectors.
